# Searches of neighbouring compositions: Tl2GaRhF6

DFT here is VASP in r²SCAN+rVV10. “The potential” is a learned interatomic potential.

Tl3RhF6, as DFT relaxed it:
P21/c; a 10.996, b 6.030, c 10.706, α 90.0, β 104.3, γ 90.0
Tl 4e 0.591 0.006 0.854
Tl 4e 0.156 0.980 0.403
Tl 4e 0.210 0.024 0.759
Rh 2d 0.500 0.500 0.000
Rh 2a 0.000 0.000 0.000
F 4e 0.981 0.638 0.328
F 4e 0.826 0.587 0.499
F 4e 0.402 0.752 0.400
F 4e 0.395 0.275 0.888
F 4e 0.052 0.794 0.578
F 4e 0.387 0.005 0.619
Tl has 7 to 10 F at 2.64–3.21 Å; Rh has 6 F at 1.98–2.00 Å.

The relaxation of Tl3RhF6 on the coarser k-mesh, printed by the script:
step   energy/eV  volume/Å³  force/(eV/Å)  pressure/GPa  cycles
   1  -868.51632    696.143        0.2323         0.362       9
   2  -868.51908    682.301        0.2355         1.176      11
   3  -868.57311    687.822        0.0185         0.008      11

VASP's OSZICAR for Tl3RhF6, on the final 4×3×2 k-mesh:
       N       E                     dE             d eps       ncg     rms          rms(c)
DAV:   1    -0.870394590376E+03   -0.87039E+03   -0.11774E+01  9536   0.222E+01    0.112E+01
DAV:   2    -0.868601237853E+03    0.17934E+01   -0.90134E+00  9168   0.221E+01    0.577E+00
DAV:   3    -0.868581283500E+03    0.19954E-01   -0.62149E-01  9584   0.592E+00    0.225E+00
DAV:   4    -0.868581697361E+03   -0.41386E-03   -0.80095E-02 10400   0.137E+00    0.105E+00
DAV:   5    -0.868581326599E+03    0.37076E-03   -0.48244E-03  9048   0.510E-01    0.266E-01
DAV:   6    -0.868581280710E+03    0.45889E-04   -0.14990E-03  9320   0.209E-01    0.951E-02
DAV:   7    -0.868581286782E+03   -0.60724E-05   -0.27151E-04  9008   0.945E-02    0.656E-02
DAV:   8    -0.868581289984E+03   -0.32020E-05   -0.19268E-05  4616   0.451E-02
   1 F= -.86858129E+03 E0= -.86858129E+03  d E =-.711217E-40

Tl2GaF5, as DFT relaxed it:
Pm; a 7.413, b 5.658, c 11.951, α 90.0, β 90.3, γ 90.0
Tl 1b 0.909 0.500 0.973
Tl 1a 0.109 0.000 0.448
Tl 1b 0.233 0.500 0.646
Tl 1a 0.740 0.000 0.144
Tl 1a 0.590 0.000 0.777
Tl 1b 0.392 0.500 0.302
Tl 1a 0.268 0.000 0.104
Tl 1b 0.760 0.500 0.607
Ga 1b 0.418 0.500 0.930
Ga 1a 0.602 0.000 0.447
Ga 1a 0.081 0.000 0.820
Ga 1b 0.899 0.500 0.303
F 2c 0.576 0.259 0.971
F 2c 0.464 0.241 0.511
F 2c 0.923 0.759 0.779
F 2c 0.037 0.741 0.239
F 1b 0.293 0.500 0.063
F 1a 0.776 0.000 0.560
F 2c 0.250 0.750 0.875
F 2c 0.750 0.750 0.375
F 1a 0.207 0.000 0.687
F 1b 0.725 0.500 0.190
F 1a 0.458 0.000 0.318
F 1b 0.511 0.500 0.783
F 1b 0.042 0.500 0.433
F 1a 0.989 0.000 0.967
Tl has 8 to 11 F at 2.63–3.15 Å; Ga has 6 F at 1.85–2.00 Å.

The relaxation of Tl2GaF5 on the coarser k-mesh, printed by the script:
step   energy/eV  volume/Å³  force/(eV/Å)  pressure/GPa  cycles
   1  -600.44658    507.836        0.3112         0.445      27
   2  -600.45178    497.744        0.3246         1.313      18
   3  -600.50065    501.215        0.0208         0.059      16

VASP's OSZICAR for Tl2GaF5, on the final 4×3×2 k-mesh:
       N       E                     dE             d eps       ncg     rms          rms(c)
DAV:   1    -0.600498454676E+03   -0.60050E+03   -0.54145E+00  5936   0.177E+01    0.189E+00
DAV:   2    -0.600508090683E+03   -0.96360E-02   -0.72176E-01  7632   0.551E+00    0.232E+00
DAV:   3    -0.600515641439E+03   -0.75508E-02   -0.91538E-02  8784   0.148E+00    0.247E+00
DAV:   4    -0.600517829624E+03   -0.21882E-02   -0.15748E-02  8680   0.645E-01    0.277E+00
DAV:   5    -0.600507873187E+03    0.99564E-02   -0.15772E-02  7424   0.103E+00    0.448E+00
DAV:   6    -0.600504980169E+03    0.28930E-02   -0.66056E-02  6800   0.299E+00    0.794E+00
DAV:   7    -0.600499369823E+03    0.56103E-02   -0.22697E-02  7248   0.133E+00    0.431E+00
DAV:   8    -0.600501086663E+03   -0.17168E-02   -0.57977E-03  9096   0.361E-01    0.321E+00
DAV:   9    -0.600501594760E+03   -0.50810E-03   -0.13399E-03  8472   0.161E-01    0.288E+00
DAV:  10    -0.600502439641E+03   -0.84488E-03   -0.82383E-04  7208   0.375E-01    0.237E+00
DAV:  11    -0.600506818737E+03   -0.43791E-02   -0.34170E-03  6352   0.751E-01    0.941E-01
DAV:  12    -0.600508120108E+03   -0.13014E-02   -0.16785E-03  7496   0.186E-01    0.575E-01
DAV:  13    -0.600508393742E+03   -0.27363E-03   -0.22529E-04  6440   0.547E-02    0.514E-01
DAV:  14    -0.600508396522E+03   -0.27800E-05   -0.34458E-05  5064   0.225E-02
   1 F= -.60050840E+03 E0= -.60050840E+03  d E =-.587861E-15

Tl2GaRhF8, as DFT relaxed it:
P21/c; a 12.837, b 5.154, c 5.187, α 90.0, β 90.2, γ 90.0
Tl 4e 0.755 0.021 0.989
Ga 2c 0.000 0.500 0.000
Rh 2d 0.500 0.500 0.000
F 4e 0.861 0.586 0.020
F 4e 0.969 0.188 0.190
F 4e 0.647 0.600 0.041
F 4e 0.543 0.330 0.673
Tl has 6 F at 2.59–3.06 Å; Ga has 6 F at 1.84–1.93 Å; Rh has 6 F at 1.96–2.00 Å.

The relaxation of Tl2GaRhF8 on the coarser k-mesh, printed by the script:
step   energy/eV  volume/Å³  force/(eV/Å)  pressure/GPa  cycles
   1  -377.95034    344.292        0.3077         1.323      16
   2  -377.94247    337.452        0.3049         2.293      13
   3  -377.99504    343.407        0.0665        -0.271      27
   4  -377.99216    342.672        0.0523        -0.064      13
   5  -377.99983    343.179        0.0235         0.162      12

VASP's OSZICAR for Tl2GaRhF8, on the final 5×5×2 k-mesh:
       N       E                     dE             d eps       ncg     rms          rms(c)
DAV:   1    -0.378101337024E+03   -0.37810E+03   -0.45485E+00  7504   0.206E+01    0.333E+00
DAV:   2    -0.378039467301E+03    0.61870E-01   -0.13108E+00  8182   0.108E+01    0.220E+00
DAV:   3    -0.378016221441E+03    0.23246E-01   -0.15930E-01  9952   0.310E+00    0.146E+00
DAV:   4    -0.378008486043E+03    0.77354E-02   -0.39245E-02  9894   0.156E+00    0.103E+00
DAV:   5    -0.378004484926E+03    0.40011E-02   -0.14182E-02  9104   0.874E-01    0.500E-01
DAV:   6    -0.378002849089E+03    0.16358E-02   -0.65205E-03  9588   0.681E-01    0.141E-01
DAV:   7    -0.378003442201E+03   -0.59311E-03   -0.47675E-03  8536   0.538E-01    0.146E-01
DAV:   8    -0.378003254031E+03    0.18817E-03   -0.72379E-04  9744   0.124E-01    0.777E-02
DAV:   9    -0.378003208844E+03    0.45188E-04   -0.19735E-04  7816   0.665E-02    0.549E-02
DAV:  10    -0.378003158635E+03    0.50209E-04   -0.52860E-05  6608   0.630E-02    0.366E-02
DAV:  11    -0.378003061021E+03    0.97614E-04   -0.45017E-05  6976   0.348E-02    0.150E-02
DAV:  12    -0.378003109967E+03   -0.48946E-04   -0.88342E-06  4680   0.230E-02    0.212E-02
DAV:  13    -0.378003086078E+03    0.23889E-04   -0.28242E-06  4200   0.146E-02    0.522E-03
DAV:  14    -0.378003097112E+03   -0.11034E-04   -0.18041E-06  4056   0.114E-02    0.120E-02
DAV:  15    -0.378003089411E+03    0.77009E-05   -0.13429E-06  4032   0.920E-03    0.722E-03
DAV:  16    -0.378003079079E+03    0.10332E-04   -0.10321E-06  4032   0.772E-03    0.844E-04
DAV:  17    -0.378003085165E+03   -0.60867E-05   -0.80491E-07  4032   0.701E-03
   1 F= -.37800309E+03 E0= -.37800309E+03  d E =-.631405E-20

Tl2RhF5, as DFT relaxed it:
P21; a 7.512, b 5.743, c 11.946, α 90.0, β 90.4, γ 90.0
Tl 2a 0.636 0.752 0.423
Tl 2a 0.838 0.243 0.896
Tl 2a 0.979 0.245 0.268
Tl 2a 0.490 0.755 0.771
Rh 2a 0.854 0.248 0.570
Rh 2a 0.670 0.753 0.050
F 2a 0.472 0.540 0.996
F 2a 0.032 0.449 0.487
F 2a 0.441 0.268 0.802
F 2a 0.972 0.742 0.306
F 2a 0.221 0.237 0.102
F 2a 0.316 0.754 0.559
F 2a 0.183 0.990 0.904
F 2a 0.270 0.016 0.367
F 2a 0.853 0.974 0.096
F 2a 0.695 0.036 0.649
Tl has 8 to 10 F at 2.64–3.21 Å; Rh has 6 F at 1.95–2.04 Å.

The relaxation of Tl2RhF5 on the coarser k-mesh, printed by the script:
step   energy/eV  volume/Å³  force/(eV/Å)  pressure/GPa  cycles
   1  -630.59198    519.322        0.3151         0.718      10
   2   -630.5856    509.003        0.3275         1.607      12
   3   -630.6445    515.559        0.0757        -0.003      14
   4  -630.64596    515.315        0.0325        -0.001      13

VASP's OSZICAR for Tl2RhF5, on the final 4×3×2 k-mesh:
       N       E                     dE             d eps       ncg     rms          rms(c)
DAV:   1    -0.631013647623E+03   -0.63101E+03   -0.59598E+00  6516   0.190E+01    0.439E+00
DAV:   2    -0.630682332925E+03    0.33131E+00   -0.22123E+00  6472   0.148E+01    0.389E+00
DAV:   3    -0.630686009246E+03   -0.36763E-02   -0.19811E-01  8440   0.332E+00    0.208E+00
DAV:   4    -0.630682950572E+03    0.30587E-02   -0.30607E-02  8864   0.132E+00    0.939E-01
DAV:   5    -0.630682746126E+03    0.20445E-03   -0.58959E-03  8328   0.598E-01    0.341E-01
DAV:   6    -0.630682743432E+03    0.26945E-05   -0.20320E-03  6768   0.371E-01    0.173E-01
DAV:   7    -0.630682724842E+03    0.18589E-04   -0.35233E-04  8504   0.119E-01    0.544E-02
DAV:   8    -0.630682720252E+03    0.45902E-05   -0.24566E-05  3968   0.609E-02
   1 F= -.63068272E+03 E0= -.63068272E+03  d E =-.431236E-24

Tl3GaF6, as DFT relaxed it:
C2/c; a 10.176, b 5.907, c 11.955, α 90.0, β 107.0, γ 90.0
Tl 4e 0.500 0.252 0.750
Tl 8f 0.881 0.242 0.881
Ga 4c 0.750 0.250 0.500
F 8f 0.330 0.470 0.562
F 8f 0.102 0.695 0.565
F 8f 0.851 0.400 0.639
Tl has 6 or 7 F at 2.68–3.07 Å; Ga has 6 F at 1.90–1.91 Å.

The relaxation of Tl3GaF6 on the coarser k-mesh, printed by the script:
step   energy/eV  volume/Å³  force/(eV/Å)  pressure/GPa  cycles
   1  -418.75494    353.871        0.0539        -0.768      23
   2  -418.78292    346.833        0.0597         0.055      11
   3  -418.80781    344.922        0.0286        -0.024      18
   4  -418.82114    342.941        0.0284         0.064      16
   5   -418.8273    342.212        0.0222         0.159      11
   6  -418.83027    343.779         0.021        -0.098      22
   7  -418.83139    343.812        0.0238        -0.125      15
   8  -418.83171    343.166        0.0073         0.151      12
   9  -418.83187    343.643         0.002        -0.069      17

VASP's OSZICAR for Tl3GaF6, on the final 5×5×2 k-mesh:
       N       E                     dE             d eps       ncg     rms          rms(c)
DAV:   1    -0.418827391773E+03   -0.41883E+03   -0.34641E+00  5872   0.171E+01    0.149E+00
DAV:   2    -0.418830416834E+03   -0.30251E-02   -0.45413E-01  7816   0.510E+00    0.184E+00
DAV:   3    -0.418833418051E+03   -0.30012E-02   -0.35672E-02  8280   0.116E+00    0.182E+00
DAV:   4    -0.418833794210E+03   -0.37616E-03   -0.17635E-02  7552   0.112E+00    0.926E-01
DAV:   5    -0.418830001584E+03    0.37926E-02   -0.97248E-03  8456   0.650E-01    0.245E-01
DAV:   6    -0.418830124670E+03   -0.12309E-03   -0.26365E-03  7496   0.548E-01    0.117E-01
DAV:   7    -0.418830039919E+03    0.84751E-04   -0.11098E-03  7992   0.236E-01    0.111E-01
DAV:   8    -0.418829930661E+03    0.10926E-03   -0.40235E-04  7640   0.193E-01    0.497E-02
DAV:   9    -0.418829850875E+03    0.79786E-04   -0.10741E-04  7072   0.690E-02    0.131E-02
DAV:  10    -0.418829843604E+03    0.72706E-05   -0.17551E-05  5280   0.291E-02    0.107E-02
DAV:  11    -0.418829829390E+03    0.14214E-04   -0.44545E-06  4056   0.210E-02    0.226E-03
DAV:  12    -0.418829840696E+03   -0.11306E-04   -0.22769E-06  4000   0.175E-02    0.637E-03
DAV:  13    -0.418829828952E+03    0.11744E-04   -0.15669E-06  3984   0.921E-03    0.178E-03
DAV:  14    -0.418829830506E+03   -0.15535E-05   -0.11132E-06  3928   0.910E-03
   1 F= -.41882983E+03 E0= -.41882983E+03  d E =-.384462E-14

TlRhF4, as DFT relaxed it:
C2/c; a 14.031, b 5.151, c 5.149, α 90.0, β 111.4, γ 90.0
Tl 4e 0.000 0.773 0.250
Rh 4d 0.750 0.250 0.000
F 8f 0.894 0.350 0.182
F 8f 0.708 0.581 0.788
Tl has 6 F at 2.59–2.95 Å; Rh has 6 F at 1.97–1.99 Å.

The relaxation of TlRhF4 on the coarser k-mesh, printed by the script:
step   energy/eV  volume/Å³  force/(eV/Å)  pressure/GPa  cycles
   1  -196.49161    179.347        0.0653        -1.727       8
   2  -196.51916    175.784        0.0626        -0.745      11
   3  -196.52998    173.055        0.0204         0.028      11
   4  -196.53031    173.235        0.0061         0.021      12

VASP's OSZICAR for TlRhF4, on the final 5×5×4 k-mesh:
       N       E                     dE             d eps       ncg     rms          rms(c)
DAV:   1    -0.196579018550E+03   -0.19658E+03   -0.22049E+00 10429   0.155E+01    0.249E+00
DAV:   2    -0.196528031745E+03    0.50987E-01   -0.55711E-01 11876   0.113E+01    0.252E+00
DAV:   3    -0.196528945499E+03   -0.91375E-03   -0.50167E-02 13717   0.260E+00    0.153E+00
DAV:   4    -0.196530386423E+03   -0.14409E-02   -0.11005E-02 13940   0.119E+00    0.424E-01
DAV:   5    -0.196530227412E+03    0.15901E-03   -0.12291E-03 14399   0.437E-01    0.187E-01
DAV:   6    -0.196530170438E+03    0.56974E-04   -0.42556E-04 13236   0.233E-01    0.392E-02
DAV:   7    -0.196530174041E+03   -0.36023E-05   -0.33028E-05 11594   0.706E-02    0.129E-02
DAV:   8    -0.196530175625E+03   -0.15848E-05   -0.31974E-06  5524   0.249E-02
   1 F= -.19653018E+03 E0= -.19653018E+03  d E =-.398918E-38

TlF, as DFT relaxed it:
Pbcm; a 6.059, b 5.404, c 5.029, α 90.0, β 90.0, γ 90.0
Tl 4d 0.261 0.513 0.250
F 4d 0.863 0.569 0.250
Tl has 4 F at 2.43–2.66 Å.

The relaxation of TlF on the coarser k-mesh, printed by the script:
step   energy/eV  volume/Å³  force/(eV/Å)  pressure/GPa  cycles
   1  -236.75208    172.669        0.0227        -0.861       9
   2  -236.76683    169.235        0.0194        -0.576      11
   3  -236.77516    162.963        0.0171         0.175      11
   4  -236.77628    164.659        0.0065        -0.056      12

VASP's OSZICAR for TlF, on the final 5×4×4 k-mesh:
       N       E                     dE             d eps       ncg     rms          rms(c)
DAV:   1    -0.236837207774E+03   -0.23684E+03   -0.23156E+00  3904   0.238E+01    0.197E+00
DAV:   2    -0.236774208601E+03    0.62999E-01   -0.27816E-01  5304   0.897E+00    0.454E-01
DAV:   3    -0.236774934195E+03   -0.72559E-03   -0.39490E-02  4758   0.188E+00    0.255E-01
DAV:   4    -0.236775097365E+03   -0.16317E-03   -0.39987E-03  5600   0.638E-01    0.144E-01
DAV:   5    -0.236775024471E+03    0.72894E-04   -0.12323E-03  5256   0.514E-01    0.453E-02
DAV:   6    -0.236774966106E+03    0.58365E-04   -0.14307E-04  5064   0.178E-01    0.131E-02
DAV:   7    -0.236774974717E+03   -0.86109E-05   -0.32934E-05  4552   0.559E-02    0.639E-03
DAV:   8    -0.236774978043E+03   -0.33257E-05   -0.27095E-06  1880   0.361E-02    0.130E-03
DAV:   9    -0.236774977538E+03    0.50505E-06   -0.12300E-06  1832   0.154E-02
   1 F= -.23677498E+03 E0= -.23677498E+03  d E =-.296800-105

Tl5Ga3F14, as DFT relaxed it:
P1; a 7.244, b 7.416, c 14.586, α 88.9, β 87.0, γ 60.8
Tl 0.763 0.740 0.501
Tl 0.061 0.933 0.124
Tl 0.222 0.295 0.264
Tl 0.300 0.193 0.752
Tl 0.933 0.061 0.875
Tl 0.234 0.254 0.498
Tl 0.464 0.545 0.889
Tl 0.696 0.801 0.246
Tl 0.774 0.699 0.735
Tl 0.530 0.449 0.110
Ga 0.755 0.241 0.370
Ga 0.996 0.497 0.000
Ga 0.735 0.250 0.623
Ga 0.263 0.744 0.375
Ga 0.496 0.997 0.999
Ga 0.242 0.752 0.629
F 0.707 0.227 0.245
F 0.928 0.335 0.650
F 0.921 0.299 0.038
F 0.073 0.695 0.960
F 0.290 0.767 0.753
F 0.059 0.526 0.121
F 0.562 0.143 0.593
F 0.835 0.226 0.496
F 0.838 0.440 0.347
F 0.469 0.457 0.402
F 0.293 0.287 0.972
F 0.382 0.030 0.120
F 0.069 0.659 0.348
F 0.528 0.536 0.597
F 0.374 0.706 0.255
F 0.335 0.941 0.603
F 0.306 0.913 0.964
F 0.611 0.964 0.879
F 0.623 0.288 0.744
F 0.688 0.082 0.035
F 0.159 0.554 0.651
F 0.162 0.767 0.502
F 0.435 0.852 0.405
F 0.049 0.028 0.346
F 0.700 0.708 0.027
F 0.934 0.469 0.878
F 0.662 0.052 0.395
F 0.948 0.966 0.653
Tl has 5 to 9 F at 2.51–3.29 Å; Ga has 6 F at 1.85–1.97 Å.

The relaxation of Tl5Ga3F14 on the coarser k-mesh, printed by the script:
step   energy/eV  volume/Å³  force/(eV/Å)  pressure/GPa  cycles
   1  -781.50748    688.267        0.2921          0.67      17
   2  -781.51269     674.59        0.2886         1.285      25
   3  -781.58099    683.075        0.0288        -0.123      16

VASP's OSZICAR for Tl5Ga3F14, on the final 4×4×2 k-mesh:
       N       E                     dE             d eps       ncg     rms          rms(c)
DAV:   1    -0.781642890130E+03   -0.78164E+03   -0.76673E+00 12960   0.174E+01    0.263E+00
DAV:   2    -0.781581015144E+03    0.61875E-01   -0.10908E+00 15696   0.669E+00    0.234E+00
DAV:   3    -0.781587886472E+03   -0.68713E-02   -0.21738E-01 19384   0.204E+00    0.250E+00
DAV:   4    -0.781595851921E+03   -0.79654E-02   -0.53215E-02 18944   0.125E+00    0.252E+00
DAV:   5    -0.781598598449E+03   -0.27465E-02   -0.16600E-02 20160   0.379E-01    0.243E+00
DAV:   6    -0.781581957035E+03    0.16641E-01   -0.51071E-02 19240   0.151E+00    0.265E+00
DAV:   7    -0.781581056471E+03    0.90056E-03   -0.15694E-02 16240   0.131E+00    0.131E+00
DAV:   8    -0.781584595822E+03   -0.35394E-02   -0.66935E-03 18064   0.562E-01    0.290E-01
DAV:   9    -0.781584369230E+03    0.22659E-03   -0.13386E-03 17656   0.175E-01    0.395E-01
DAV:  10    -0.781584674799E+03   -0.30557E-03   -0.36670E-04 15384   0.135E-01    0.333E-01
DAV:  11    -0.781585313083E+03   -0.63828E-03   -0.35580E-04 14896   0.139E-01    0.195E-01
DAV:  12    -0.781585743595E+03   -0.43051E-03   -0.16045E-04 14712   0.826E-02    0.898E-02
DAV:  13    -0.781586108070E+03   -0.36447E-03   -0.82666E-05 11688   0.731E-02    0.759E-03
DAV:  14    -0.781585994531E+03    0.11354E-03   -0.48532E-05  9584   0.566E-02    0.391E-02
DAV:  15    -0.781586079358E+03   -0.84827E-04   -0.26615E-05  9152   0.271E-02    0.124E-02
DAV:  16    -0.781586099937E+03   -0.20579E-04   -0.76194E-06  8112   0.200E-02    0.604E-03
DAV:  17    -0.781586148075E+03   -0.48138E-04   -0.45759E-06  7856   0.171E-02    0.918E-03
DAV:  18    -0.781586140330E+03    0.77448E-05   -0.35975E-06  7776   0.114E-02
   1 F= -.78158614E+03 E0= -.78158614E+03  d E =-.184639E-89

GaF3, as DFT relaxed it:
R-3c; a 4.852, b 4.852, c 13.159, α 90.0, β 90.0, γ 120.0
Ga 6b 0.000 0.000 0.500
F 18e 0.700 0.667 0.417
Ga has 6 F at 1.89 Å.

The relaxation of GaF3 on the coarser k-mesh, printed by the script:
step  energy/eV  volume/Å³  force/(eV/Å)  pressure/GPa  cycles
   1  -62.15628      92.11        0.0524        -0.194      11
   2  -62.16608     90.277        0.0422         0.372      11
   3   -62.1701     89.157        0.0134        -0.202      12
   4  -62.16992      89.44        0.0018        -0.127      12

VASP's OSZICAR for GaF3, on the final 6×6×5 k-mesh:
       N       E                     dE             d eps       ncg     rms          rms(c)
DAV:   1    -0.621725364807E+02   -0.62173E+02   -0.14736E+00  6208   0.167E+01    0.180E+00
DAV:   2    -0.621708219869E+02    0.17145E-02   -0.14297E-01  8208   0.522E+00    0.172E+00
DAV:   3    -0.621716371262E+02   -0.81514E-03   -0.13231E-02  8912   0.114E+00    0.116E+00
DAV:   4    -0.621705368543E+02    0.11003E-02   -0.21821E-03  7888   0.716E-01    0.250E-01
DAV:   5    -0.621701788912E+02    0.35796E-03   -0.26773E-04  7296   0.281E-01    0.110E-01
DAV:   6    -0.621696964272E+02    0.48246E-03   -0.15648E-04  8448   0.184E-01    0.128E-01
DAV:   7    -0.621700123615E+02   -0.31593E-03   -0.46072E-05  8456   0.125E-01    0.256E-03
DAV:   8    -0.621700102771E+02    0.20845E-05   -0.24813E-06  4936   0.205E-02
   1 F= -.62170010E+02 E0= -.62170010E+02  d E =-.218113E-14

Tl3Rh2F9, as DFT relaxed it:
P-1; a 7.338, b 7.360, c 9.858, α 69.8, β 89.2, γ 62.1
Tl 2i 0.136 0.714 0.639
Tl 2i 0.389 0.296 0.411
Tl 2i 0.239 0.491 0.009
Rh 2i 0.299 0.888 0.201
Rh 2i 0.201 0.111 0.795
F 2i 0.411 0.801 0.830
F 2i 0.716 0.910 0.004
F 2i 0.986 0.422 0.755
F 2i 0.214 0.145 0.258
F 2i 0.309 0.701 0.400
F 2i 0.137 0.143 0.592
F 2i 0.397 0.227 0.729
F 2i 0.400 0.624 0.151
F 2i 0.005 0.994 0.861
Tl has 6 or 8 F at 2.52–3.03 Å; Rh has 6 F at 1.95–2.02 Å.

The relaxation of Tl3Rh2F9 on the coarser k-mesh, printed by the script:
step   energy/eV  volume/Å³  force/(eV/Å)  pressure/GPa  cycles
   1  -511.76741    436.404        0.3367         1.164       8
   2  -511.75265    427.731        0.3405         2.092      12
   3  -511.81877    434.699        0.0271        -0.033      16

VASP's OSZICAR for Tl3Rh2F9, on the final 4×4×3 k-mesh:
       N       E                     dE             d eps       ncg     rms          rms(c)
DAV:   1    -0.512004660059E+03   -0.51200E+03   -0.51833E+00 12055   0.173E+01    0.382E+00
DAV:   2    -0.511807898840E+03    0.19676E+00   -0.15691E+00 12520   0.130E+01    0.357E+00
DAV:   3    -0.511812302061E+03   -0.44032E-02   -0.15153E-01 16021   0.308E+00    0.203E+00
DAV:   4    -0.511812741032E+03   -0.43897E-03   -0.20279E-02 16656   0.106E+00    0.907E-01
DAV:   5    -0.511813123257E+03   -0.38223E-03   -0.36714E-03 15248   0.436E-01    0.296E-01
DAV:   6    -0.511813098433E+03    0.24824E-04   -0.62647E-04 16608   0.201E-01    0.118E-01
DAV:   7    -0.511813099959E+03   -0.15260E-05   -0.72224E-05 11184   0.864E-02
   1 F= -.51181310E+03 E0= -.51181310E+03  d E =-.104494E-19

The lowest states of the two searches for Tl3RhF6, in the potential:
group  atoms  Å³/atom  meV/atom
P21/c     40    17.40       0.0
P21/c     40    17.40       0.0
P1        60    17.35       0.0
P21/c     40    17.26       1.5
P21/c     40    17.25       1.5
P-1       40    17.27       1.7
P1        60    17.43       3.0
P-1       60    17.44       3.1
P-1       60    17.36       3.6
C2/c      20    17.73       3.7
C2/c      20    17.73       3.7
C2/m      20    17.78       4.2

The lowest of them:
P21/c; a 10.961, b 6.087, c 10.795, α 90.0, β 104.9, γ 90.0
Tl 4e 0.591 0.003 0.856
Tl 4e 0.151 0.985 0.402
Tl 4e 0.213 0.020 0.761
Rh 2d 0.500 0.500 0.000
Rh 2a 0.000 0.000 0.000
F 4e 0.979 0.642 0.331
F 4e 0.827 0.587 0.502
F 4e 0.401 0.752 0.405
F 4e 0.395 0.285 0.883
F 4e 0.057 0.786 0.580
F 4e 0.387 0.014 0.617
Tl has 7 to 9 F at 2.64–3.21 Å; Rh has 6 F at 1.97–1.98 Å.

The lowest states of the two searches for TlGaF4, in the potential:
group  atoms  Å³/atom  meV/atom
C2/c      12    14.25       0.0
C2/c      12    14.25       0.0
P21/m     24    14.46       1.0
P21/m     24    14.46       1.0
P-1       48    14.38       1.3
P-1       36    14.38       2.0
Pnma      48    14.34       2.0
P21/m     48    14.35       2.0
P-1       48    14.38       2.1
P-1       24    14.35       2.1
C2/m      24    14.35       2.1
P-1       48    14.37       2.4

The lowest of them:
C2/c; a 13.660, b 5.174, c 5.224, α 90.0, β 112.2, γ 90.0
Tl 4e 0.000 0.735 0.250
Ga 4d 0.250 0.750 0.000
F 8f 0.280 0.947 0.331
F 8f 0.110 0.166 0.380
Tl has 8 F at 2.63–3.12 Å; Ga has 6 F at 1.83–1.92 Å.

The lowest states of the two searches for Tl3GaF6, in the potential:
group  atoms  Å³/atom  meV/atom
P21/c     40    17.15       0.0
P21/c     40    17.14       0.0
C2/c      20    17.39       1.8
C2/c      20    17.39       1.8
P1        60    17.22       2.3
P-1       60    17.21       2.4
P-1       40    17.09       2.5
P-1       40    17.12       2.5
P21/c     40    17.02       2.8
P-1       40    17.02       2.8
P1        60    17.18       3.0
P1        60    17.20       3.5

The lowest of them:
P21/c; a 11.018, b 6.014, c 10.707, α 90.0, β 104.8, γ 90.0
Tl 4e 0.095 0.500 0.859
Tl 4e 0.721 0.515 0.761
Tl 4e 0.644 0.488 0.398
Ga 2a 0.000 0.500 0.500
Ga 2d 0.500 0.000 0.500
F 4e 0.444 0.725 0.420
F 4e 0.100 0.287 0.609
F 4e 0.097 0.736 0.594
F 4e 0.335 0.075 0.506
F 4e 0.106 0.489 0.387
F 4e 0.475 0.357 0.838
Tl has 7 to 10 F at 2.67–3.18 Å; Ga has 6 F at 1.89–1.90 Å.

The lowest states of the two searches for Tl2RhF5, in the potential:
group  atoms  Å³/atom  meV/atom
P21       32    16.23       0.0
C2/c      32    16.28       0.2
C2/c      32    16.28       0.2
P21/c     32    16.27       1.3
P21/c     32    16.27       1.3
C2        16    16.26       2.1
C2        16    16.25       2.1
P-1       32    16.23       2.6
P-1       16    16.13       2.8
P-1       16    16.13       2.8
Pnma      32    16.10       3.3
P-1       32    16.57       4.0

The lowest of them:
P21; a 7.540, b 5.739, c 12.002, α 90.0, β 90.2, γ 90.0
Tl 2a 0.640 0.251 0.423
Tl 2a 0.840 0.743 0.900
Tl 2a 0.980 0.745 0.268
Tl 2a 0.493 0.254 0.771
Rh 2a 0.853 0.747 0.569
Rh 2a 0.668 0.253 0.051
F 2a 0.475 0.034 0.999
F 2a 0.030 0.953 0.489
F 2a 0.443 0.767 0.803
F 2a 0.979 0.242 0.306
F 2a 0.223 0.738 0.100
F 2a 0.312 0.252 0.560
F 2a 0.186 0.494 0.903
F 2a 0.269 0.515 0.370
F 2a 0.848 0.473 0.096
F 2a 0.693 0.538 0.645
Tl has 8 to 10 F at 2.64–3.24 Å; Rh has 6 F at 1.93–2.03 Å.

The lowest states of the two searches for TlRhF4, in the potential:
group  atoms  Å³/atom  meV/atom
Pnma      24    14.44       0.0
Pnma      24    14.45       0.0
C2/c      12    14.44       0.4
C2/c      12    14.44       0.4
P-1       48    14.60       3.4
P-1       48    14.60       3.4
P21/m     48    14.61       4.7
P21/m     48    14.61       4.7
P21/m     24    14.73       5.1
P21/m     24    14.73       5.1
C2/m      18    15.84       6.1
P-1       36    14.66       6.8

The lowest of them:
Pnma; a 5.167, b 13.071, c 5.132, α 90.0, β 90.0, γ 90.0
Tl 4c 0.487 0.750 0.980
Rh 4a 0.000 0.500 0.000
F 8d 0.537 0.643 0.400
F 8d 0.174 0.960 0.672
Tl has 6 F at 2.58–3.01 Å; Rh has 6 F at 1.95–1.98 Å.

The lowest states of the two searches for Tl2GaF5, in the potential:
group  atoms  Å³/atom  meV/atom
P21/m     32    15.87       0.0
C2/m      16    15.91       0.4
C2/m      16    15.91       0.4
P-1       32    15.98       1.4
P-1       32    15.99       1.4
P21/c     64    15.82       1.6
P21/c     32    15.83       1.6
P21/c     32    15.77       1.7
Cc        32    16.12       2.0
P1        64    16.09       2.9
P-1       64    16.04       3.0
P-1       32    16.26       3.0

The lowest of them:
Pm; a 7.476, b 5.650, c 12.022, α 90.0, β 90.3, γ 90.0
Tl 1b 0.093 0.500 0.030
Tl 1a 0.896 0.000 0.551
Tl 1b 0.759 0.500 0.357
Tl 1a 0.262 0.000 0.859
Tl 1a 0.407 0.000 0.220
Tl 1b 0.605 0.500 0.699
Tl 1a 0.741 0.000 0.893
Tl 1b 0.238 0.500 0.391
Ga 1b 0.585 0.500 0.071
Ga 1a 0.398 0.000 0.555
Ga 1a 0.916 0.000 0.180
Ga 1b 0.102 0.500 0.695
F 2c 0.428 0.261 0.029
F 2c 0.536 0.241 0.495
F 2c 0.072 0.761 0.221
F 2c 0.964 0.741 0.756
F 1b 0.710 0.500 0.940
F 1a 0.231 0.000 0.442
F 2c 0.750 0.750 0.125
F 2c 0.250 0.750 0.625
F 1a 0.791 0.000 0.311
F 1b 0.270 0.500 0.808
F 1a 0.534 0.000 0.686
F 1b 0.492 0.500 0.216
F 1b 0.965 0.500 0.564
F 1a 0.007 0.000 0.034
Tl has 8 to 11 F at 2.61–3.16 Å; Ga has 6 F at 1.84–1.99 Å.

The lowest states of the two searches for Tl5Ga3F14, in the potential:
group   atoms  Å³/atom  meV/atom
P-1        44    15.64       0.0
P-1        44    15.74       0.9
P1         44    15.63       1.4
P1         44    15.69       2.6
P1         44    15.71       2.8
Cm         44    15.71       2.9
P4/n       44    15.94       4.8
P21212     44    16.07       7.8
P-1        22    16.27       9.1
P-1        44    16.38       9.1
Cmc21      44    16.40       9.8
Cmce       44    16.39       9.8

The lowest of them:
P1; a 7.272, b 7.438, c 14.602, α 89.1, β 87.3, γ 60.7
Tl 0.761 0.744 0.501
Tl 0.063 0.932 0.122
Tl 0.217 0.298 0.261
Tl 0.303 0.193 0.749
Tl 0.932 0.061 0.877
Tl 0.236 0.251 0.497
Tl 0.459 0.547 0.887
Tl 0.693 0.801 0.249
Tl 0.779 0.696 0.738
Tl 0.536 0.447 0.112
Ga 0.755 0.240 0.370
Ga 0.997 0.497 0.999
Ga 0.734 0.252 0.623
Ga 0.262 0.742 0.375
Ga 0.497 0.997 0.999
Ga 0.241 0.754 0.628
F 0.712 0.221 0.246
F 0.924 0.339 0.649
F 0.918 0.304 0.039
F 0.076 0.689 0.959
F 0.284 0.774 0.753
F 0.055 0.531 0.120
F 0.561 0.148 0.594
F 0.823 0.239 0.497
F 0.842 0.432 0.345
F 0.472 0.458 0.397
F 0.290 0.284 0.976
F 0.390 0.021 0.119
F 0.072 0.655 0.349
F 0.524 0.536 0.602
F 0.362 0.715 0.254
F 0.336 0.939 0.602
F 0.311 0.909 0.963
F 0.604 0.973 0.880
F 0.634 0.280 0.744
F 0.683 0.084 0.035
F 0.154 0.563 0.653
F 0.173 0.756 0.502
F 0.435 0.847 0.405
F 0.046 0.024 0.352
F 0.705 0.710 0.023
F 0.940 0.462 0.879
F 0.660 0.056 0.397
F 0.951 0.970 0.646
Tl has 4 to 8 F at 2.52–3.19 Å; Ga has 6 F at 1.84–1.96 Å.

The lowest states of the two searches for Tl3Rh2F9, in the potential:
group  atoms  Å³/atom  meV/atom
P-1       28    15.59       0.0
P-1       28    15.59       0.0
Cm        28    15.68       2.0
Cm        28    15.67       2.0
Cm        28    15.52       4.4
Cm        28    15.52       4.4
Cm        28    15.71       4.7
Cm        28    15.71       4.7
P21/m     56    16.10       4.9
Pm        28    15.77       5.0
Ima2      28    15.68       5.2
Pm        56    15.90       6.0

The lowest of them:
P-1; a 7.337, b 7.359, c 9.867, α 70.2, β 89.4, γ 62.2
Tl 2i 0.132 0.713 0.639
Tl 2i 0.385 0.303 0.409
Tl 2i 0.243 0.486 0.010
Rh 2i 0.298 0.890 0.201
Rh 2i 0.202 0.109 0.794
F 2i 0.409 0.801 0.830
F 2i 0.719 0.916 0.003
F 2i 0.992 0.419 0.754
F 2i 0.215 0.148 0.254
F 2i 0.308 0.710 0.399
F 2i 0.141 0.144 0.593
F 2i 0.401 0.222 0.733
F 2i 0.394 0.626 0.154
F 2i 0.005 0.997 0.857
Tl has 5 to 8 F at 2.50–3.08 Å; Rh has 6 F at 1.93–2.01 Å.

The lowest states of the two searches for TlRhF3, in the potential:
group  atoms  Å³/atom  meV/atom
C2/c      20    15.48       0.0
C2/c      20    15.48       0.0
P1        20    15.77       7.6
P1        20    16.30      13.3
P1        20    16.63      15.0
P21/c     40    18.35      18.8
P1        20    16.33      20.6
P21/m     20    15.45      25.4
P21/c     40    17.18      26.8
P1        20    16.79      27.4
P-1       20    16.02      28.0
P1        20    15.88      33.1

The lowest of them:
C2/c; a 7.256, b 12.129, c 7.038, α 90.0, β 90.5, γ 90.0
Tl 8f 0.462 0.328 0.491
Rh 8f 0.369 0.954 0.638
F 8f 0.202 0.017 0.837
F 8f 0.286 0.804 0.705
F 8f 0.457 0.105 0.558
Tl has 9 F at 2.75–3.19 Å; Rh has 4 F at 1.98–2.02 Å; Rh–Rh contacts of 2.46 Å.

The lowest states of the two searches for Tl2GaRhF8, in the potential:
group  atoms  Å³/atom  meV/atom
P21/c     24    14.35       0.0
P21/c     24    14.34       0.0
P21/c     24    14.34       0.2
P-1       24    14.38       1.1
P-1       24    14.38       1.1
P-1       24    14.41       1.2
P-1       24    14.42       1.2
P1        24    14.38       1.2
C2        24    14.38       1.3
P-1       12    14.41       1.4
P-1       12    14.40       1.4
Pmc21     48    14.39       1.4

The lowest of them:
P21/c; a 12.861, b 5.148, c 5.200, α 90.0, β 90.1, γ 90.0
Tl 4e 0.754 0.018 0.986
Ga 2c 0.000 0.500 0.000
Rh 2d 0.500 0.500 0.000
F 4e 0.862 0.587 0.020
F 4e 0.969 0.195 0.197
F 4e 0.646 0.598 0.036
F 4e 0.540 0.326 0.676
Tl has 5 F at 2.58–3.03 Å; Ga has 6 F at 1.83–1.92 Å; Rh has 6 F at 1.95–1.98 Å.

The lowest of them:
Cm; a 13.845, b 5.709, c 7.382, α 90.0, β 118.5, γ 90.0
Tl 2a 0.268 0.000 0.198
Tl 2a 0.072 0.500 0.147
Tl 2a 0.423 0.500 0.624
Tl 2a 0.117 0.500 0.671
Ga 2a 0.412 0.500 0.127
Rh 2a 0.280 0.000 0.698
F 2a 0.281 0.500 0.138
F 2a 0.151 0.000 0.744
F 4b 0.467 0.257 0.316
F 2a 0.411 0.000 0.660
F 4b 0.344 0.741 0.908
F 4b 0.219 0.755 0.490
F 2a 0.027 0.000 0.066
Tl has 10 or 11 F at 2.75–3.20 Å; Ga has 6 F at 1.84–1.98 Å; Rh has 6 F at 1.94–2.02 Å.

The lowest states of the two searches for TlRh, in the potential:
group   atoms  Å³/atom  meV/atom
P6/mmm      6    20.00       0.0
P6/mmm      6    20.00       0.0
Pm-3m       2    17.14       3.0
Pm-3m       2    17.14       3.0
P4/mmm      2    17.13       3.2
C2/m       16    18.12       8.8
C2/m       20    17.23      10.6
C2/m       20    17.23      10.6
P-1        16    17.25      12.4
C2/m       12    17.29      15.0
C2/m       18    19.57      15.9
P2/m       20    17.32      17.4

The lowest of them:
P6/mmm; a 5.586, b 5.586, c 4.441, α 90.0, β 90.0, γ 120.0
Tl 2d 0.667 0.333 0.500
Tl 1a 0.000 0.000 0.000
Rh 3f 0.000 0.500 0.000
Tl has 6 or 9 neighbours at 2.74–3.23 Å; Rh has 10 neighbours at 2.74–2.79 Å.
